# More states and competing phases in DFT: K3RbV8Ag3AuO24

DFT here is VASP in r²SCAN+rVV10.

K2V4AgAuO12, as DFT relaxed it:
Cm; a 16.620, b 3.562, c 9.211, α 90.0, β 99.8, γ 90.0
K 2a 0.482 0.500 0.518
K 2a 0.390 0.500 0.111
V 2a 0.264 0.000 0.357
V 2a 0.101 0.500 0.283
V 2a 0.199 0.500 0.628
V 2a 0.350 0.000 0.724
Ag 2a 0.186 0.000 0.968
Au 2a 0.035 0.500 0.917
O 2a 0.328 0.500 0.673
O 2a 0.106 0.500 0.525
O 2a 0.279 0.000 0.185
O 2a 0.455 0.000 0.732
O 2a 0.130 0.000 0.317
O 2a 0.002 0.500 0.270
O 2a 0.232 0.500 0.385
O 2a 0.357 0.000 0.456
O 2a 0.231 0.000 0.607
O 2a 0.118 0.500 0.100
O 2a 0.334 0.000 0.893
O 2a 0.184 0.500 0.801
K has 6 or 9 O at 2.71–3.14 Å; V has 4 O at 1.62–1.89 Å (and the next at 2.09), not counting longer bonds; Ag has 6 O at 2.31–2.67 Å; Au has 2 O at 1.98–1.99 Å.

The relaxation of K2V4AgAuO12 on the coarser k-mesh, printed by the script:
step   energy/eV  volume/Å³  force/(eV/Å)  pressure/GPa  cycles
   1  -260.95491    271.156        0.4394        -0.878      12
   2  -260.95229    265.761          0.43         0.555      13
   3  -260.97718    268.337         0.166         0.004      14
   4  -260.97618    268.057        0.1847         0.336      14
   5  -260.98473    268.887        0.0486        -0.021      14
   6  -260.98525    268.696         0.012        -0.039      15

VASP's OSZICAR for K2V4AgAuO12, on the final 7×3×3 k-mesh:
       N       E                     dE             d eps       ncg     rms          rms(c)
DAV:   1    -0.262329351748E+03   -0.26233E+03   -0.59527E+00 13440   0.393E+01    0.862E+00
DAV:   2    -0.263116894269E+03   -0.78754E+00   -0.70824E+00 13584   0.571E+01    0.143E+01
DAV:   3    -0.260995528881E+03    0.21214E+01   -0.22582E+00 12856   0.416E+01    0.284E+00
DAV:   4    -0.260983337890E+03    0.12191E-01   -0.36648E-01 14416   0.597E+00    0.208E+00
DAV:   5    -0.260992103024E+03   -0.87651E-02   -0.69319E-02 13824   0.442E+00    0.117E+00
DAV:   6    -0.260984327540E+03    0.77755E-02   -0.23826E-02 13720   0.363E+00    0.478E-01
DAV:   7    -0.260982049100E+03    0.22784E-02   -0.71846E-03 13528   0.159E+00    0.129E-01
DAV:   8    -0.260982048294E+03    0.80595E-06   -0.11110E-03 13944   0.540E-01    0.922E-02
DAV:   9    -0.260982010467E+03    0.37827E-04   -0.25127E-04 13776   0.287E-01    0.479E-02
DAV:  10    -0.260982001951E+03    0.85158E-05   -0.46021E-05  9840   0.966E-02    0.222E-02
DAV:  11    -0.260981998584E+03    0.33670E-05   -0.12697E-05  6784   0.649E-02
   1 F= -.26098200E+03 E0= -.26098200E+03  d E =-.530794E-36

KRbV4AgAuO12, as DFT relaxed it:
Cm; a 16.784, b 3.573, c 9.192, α 90.0, β 99.3, γ 90.0
K 2a 0.030 0.000 0.522
Rb 2a 0.439 0.500 0.116
V 2a 0.309 0.000 0.360
V 2a 0.150 0.500 0.287
V 2a 0.246 0.500 0.631
V 2a 0.396 0.000 0.722
Ag 2a 0.230 0.000 0.968
Au 2a 0.081 0.500 0.918
O 2a 0.375 0.500 0.671
O 2a 0.153 0.500 0.532
O 2a 0.320 0.000 0.185
O 2a 0.000 0.500 0.734
O 2a 0.178 0.000 0.321
O 2a 0.052 0.500 0.282
O 2a 0.277 0.500 0.388
O 2a 0.402 0.000 0.452
O 2a 0.278 0.000 0.608
O 2a 0.162 0.500 0.102
O 2a 0.378 0.000 0.889
O 2a 0.233 0.500 0.805
K has 9 O at 2.73–3.13 Å; Rb has 6 O at 2.81–2.86 Å; V has 4 O at 1.62–1.89 Å (and the next at 2.09), not counting longer bonds; Ag has 6 O at 2.30–2.70 Å; Au has 2 O at 1.98–1.99 Å.

The relaxation of KRbV4AgAuO12 on the coarser k-mesh, printed by the script:
step   energy/eV  volume/Å³  force/(eV/Å)  pressure/GPa  cycles
   1  -268.65019    274.345        0.4242        -0.825      15
   2  -268.64427    268.885        0.4018         0.708      22
   3  -268.67403    271.937        0.1468         0.046      19
   4   -268.6747    271.544        0.1321         0.288      15
   5  -268.67953    271.887        0.0568         0.287      16
   6   -268.6791    272.727        0.0514        -0.111      18
   7  -268.67985    272.374         0.025        -0.036      22
   8  -268.67904     271.66        0.0281         0.195      19
   9   -268.6798     271.98        0.0092         0.144      20

VASP's OSZICAR for KRbV4AgAuO12, on the final 7×3×3 k-mesh:
       N       E                     dE             d eps       ncg     rms          rms(c)
DAV:   1    -0.337577929823E+03   -0.33758E+03   -0.99616E+01 13984   0.151E+02    0.109E+02
DAV:   2    -0.517472108699E+03   -0.17989E+03   -0.86405E+02 12752   0.872E+02    0.175E+02
DAV:   3    -0.380841937277E+03    0.13663E+03   -0.41750E+02 13904   0.197E+02    0.619E+01
DAV:   4    -0.305369498774E+03    0.75472E+02   -0.90338E+01 13872   0.989E+01    0.430E+01
DAV:   5    -0.277573799044E+03    0.27796E+02   -0.76153E+01 14416   0.796E+01    0.276E+01
DAV:   6    -0.269730725333E+03    0.78431E+01   -0.37370E+01 13560   0.794E+01    0.158E+01
DAV:   7    -0.270043938403E+03   -0.31321E+00   -0.12885E+01 13832   0.660E+01    0.127E+01
DAV:   8    -0.268819104063E+03    0.12248E+01   -0.27439E+00 14008   0.273E+01    0.604E+00
DAV:   9    -0.268727128278E+03    0.91976E-01   -0.15564E+00 12872   0.165E+01    0.437E+00
DAV:  10    -0.268773553106E+03   -0.46425E-01   -0.64971E-01 14232   0.111E+01    0.303E+00
DAV:  11    -0.268720571457E+03    0.52982E-01   -0.89098E-02 13752   0.496E+00    0.211E+00
DAV:  12    -0.268675528768E+03    0.45043E-01   -0.98324E-02 12392   0.518E+00    0.113E+00
DAV:  13    -0.268676909214E+03   -0.13804E-02   -0.91412E-02 14408   0.235E+00    0.747E-01
DAV:  14    -0.268677692676E+03   -0.78346E-03   -0.85074E-03 14456   0.116E+00    0.447E-01
DAV:  15    -0.268677191412E+03    0.50126E-03   -0.16920E-03 14440   0.608E-01    0.324E-01
DAV:  16    -0.268676917177E+03    0.27423E-03   -0.23512E-03 13832   0.742E-01    0.210E-01
DAV:  17    -0.268676901915E+03    0.15262E-04   -0.62271E-04 14720   0.292E-01    0.933E-02
DAV:  18    -0.268676903257E+03   -0.13417E-05   -0.12962E-04 13824   0.104E-01    0.626E-02
DAV:  19    -0.268676891728E+03    0.11528E-04   -0.31389E-05  8848   0.824E-02    0.254E-02
DAV:  20    -0.268676892107E+03   -0.37891E-06   -0.25552E-05  8160   0.627E-02
   1 F= -.26867689E+03 E0= -.26867689E+03  d E =-.565804E-72

K2RbV5O14, as DFT relaxed it:
Pc; a 4.965, b 14.968, c 8.656, α 90.0, β 90.0, γ 90.0
K 2a 0.008 0.252 0.887
K 2a 0.011 0.445 0.303
Rb 2a 0.026 0.943 0.808
V 2a 0.535 0.914 0.499
V 2a 0.521 0.747 0.770
V 2a 0.518 0.135 0.614
V 2a 0.541 0.418 0.999
V 2a 0.527 0.636 0.116
O 2a 0.208 0.910 0.496
O 2a 0.201 0.745 0.747
O 2a 0.198 0.127 0.629
O 2a 0.595 0.250 0.667
O 2a 0.576 0.834 0.915
O 2a 0.655 0.168 0.124
O 2a 0.656 0.105 0.814
O 2a 0.640 0.982 0.063
O 2a 0.213 0.419 0.998
O 2a 0.207 0.625 0.126
O 2a 0.596 0.335 0.415
O 2a 0.657 0.664 0.622
O 2a 0.661 0.603 0.313
O 2a 0.662 0.480 0.561
K has 10 O at 2.78–3.26 Å; Rb has 11 O at 2.89–3.31 Å; V has 4 or 5 O at 1.60–1.92 Å, not counting any longer bonds.

The relaxation of K2RbV5O14 on the coarser k-mesh, printed by the script:
step   energy/eV  volume/Å³  force/(eV/Å)  pressure/GPa  cycles
   1  -497.27002    652.726         0.385          -1.1      16
   2  -497.28904    643.904        0.3925        -0.547      16
   3   -497.3818    641.406        0.2471        -0.014      22
   4  -497.39224    643.013        0.2216         0.215      18
   5  -497.40548    643.881        0.0667         0.136      18
   6  -497.40907    643.193         0.034        -0.041      24

VASP's OSZICAR for K2RbV5O14, on the final 5×3×2 k-mesh:
       N       E                     dE             d eps       ncg     rms          rms(c)
DAV:   1    -0.498465156220E+03   -0.49847E+03   -0.98567E+00 13712   0.260E+01    0.568E+01
DAV:   2    -0.498352749101E+03    0.11241E+00   -0.44872E+00 13632   0.338E+01    0.330E+01
DAV:   3    -0.503989484857E+03   -0.56367E+01   -0.13227E+01 13504   0.696E+01    0.224E+01
DAV:   4    -0.497742504862E+03    0.62470E+01   -0.45663E+00 13431   0.369E+01    0.577E+00
DAV:   5    -0.497429904274E+03    0.31260E+00   -0.13718E+00 13800   0.107E+01    0.196E+00
DAV:   6    -0.497410800527E+03    0.19104E-01   -0.32299E-01 13984   0.503E+00    0.770E-01
DAV:   7    -0.497415985232E+03   -0.51847E-02   -0.53764E-02 14296   0.176E+00    0.607E-01
DAV:   8    -0.497416861614E+03   -0.87638E-03   -0.90416E-03 14336   0.837E-01    0.446E-01
DAV:   9    -0.497417507058E+03   -0.64544E-03   -0.41518E-03 14240   0.781E-01    0.251E-01
DAV:  10    -0.497417039314E+03    0.46774E-03   -0.16694E-03 14360   0.587E-01    0.532E-02
DAV:  11    -0.497417104029E+03   -0.64715E-04   -0.75922E-04 13776   0.202E-01    0.682E-02
DAV:  12    -0.497417125309E+03   -0.21280E-04   -0.24186E-04 12792   0.122E-01    0.415E-02
DAV:  13    -0.497417132747E+03   -0.74380E-05   -0.85799E-05  8784   0.837E-02
   1 F= -.49741713E+03 E0= -.49741713E+03  d E =-.407229E-58

KRb2V5O14, as DFT relaxed it:
Pc; a 5.051, b 15.000, c 8.646, α 90.0, β 90.1, γ 90.0
K 2a 0.996 0.556 0.304
Rb 2a 0.975 0.252 0.386
Rb 2a 0.977 0.058 0.809
V 2a 0.464 0.580 0.000
V 2a 0.477 0.364 0.114
V 2a 0.479 0.252 0.770
V 2a 0.463 0.085 0.501
V 2a 0.484 0.866 0.614
O 2a 0.786 0.577 0.003
O 2a 0.791 0.376 0.120
O 2a 0.794 0.256 0.749
O 2a 0.399 0.667 0.416
O 2a 0.419 0.750 0.669
O 2a 0.352 0.398 0.313
O 2a 0.339 0.521 0.559
O 2a 0.350 0.337 0.623
O 2a 0.785 0.085 0.501
O 2a 0.798 0.877 0.628
O 2a 0.427 0.165 0.916
O 2a 0.349 0.896 0.815
O 2a 0.351 0.019 0.064
O 2a 0.348 0.832 0.124
K has 10 O at 2.81–3.29 Å; Rb has 11 O at 2.86–3.38 Å; V has 4 or 5 O at 1.60–1.92 Å, not counting any longer bonds.

The relaxation of KRb2V5O14 on the coarser k-mesh, printed by the script:
step   energy/eV  volume/Å³  force/(eV/Å)  pressure/GPa  cycles
   1  -512.78132    664.216        0.3927        -1.015      17
   2  -512.79479    655.231        0.3968        -0.513      21
   3  -512.88307    651.668        0.2286         0.246      23
   4  -512.90297    658.791        0.3433         0.053       5
   5  -512.91899    656.761        0.0761         0.092      17
   6  -512.92212    654.579        0.0458         0.085      19
   7  -512.92287    655.081        0.0261          0.04      23

VASP's OSZICAR for KRb2V5O14, on the final 5×3×2 k-mesh:
       N       E                     dE             d eps       ncg     rms          rms(c)
DAV:   1    -0.518853013215E+03   -0.51885E+03   -0.20205E+01 13760   0.432E+01    0.683E+01
DAV:   2    -0.519105269815E+03   -0.25226E+00   -0.24581E+01 13408   0.688E+01    0.447E+01
DAV:   3    -0.523323878095E+03   -0.42186E+01   -0.30834E+01 13584   0.114E+02    0.376E+01
DAV:   4    -0.514275342366E+03    0.90485E+01   -0.58735E+00 13760   0.306E+01    0.110E+01
DAV:   5    -0.513090530989E+03    0.11848E+01   -0.17280E+00 13632   0.144E+01    0.387E+00
DAV:   6    -0.512935028204E+03    0.15550E+00   -0.65217E-01 14152   0.646E+00    0.175E+00
DAV:   7    -0.512933416922E+03    0.16113E-02   -0.15739E-01 14168   0.356E+00    0.158E+00
DAV:   8    -0.512930386490E+03    0.30304E-02   -0.39051E-02 13056   0.271E+00    0.886E-01
DAV:   9    -0.512929214810E+03    0.11717E-02   -0.19281E-02 14232   0.127E+00    0.667E-01
DAV:  10    -0.512931808441E+03   -0.25936E-02   -0.65248E-03 13768   0.136E+00    0.480E-01
DAV:  11    -0.512929829868E+03    0.19786E-02   -0.20325E-03 14384   0.575E-01    0.215E-01
DAV:  12    -0.512929494659E+03    0.33521E-03   -0.13259E-03 14104   0.323E-01    0.146E-01
DAV:  13    -0.512929507314E+03   -0.12655E-04   -0.40159E-04 13944   0.157E-01    0.860E-02
DAV:  14    -0.512929497538E+03    0.97764E-05   -0.11998E-04  8792   0.107E-01
   1 F= -.51292950E+03 E0= -.51292950E+03  d E =-.127145E-47

K3V5O14, as DFT relaxed it:
P31m; a 8.648, b 8.648, c 4.854, α 90.0, β 90.0, γ 120.0
K 3c 0.611 0.611 0.987
V 2b 0.667 0.333 0.463
V 3c 0.229 0.229 0.476
O 2b 0.667 0.333 0.798
O 3c 0.248 0.248 0.804
O 3c 0.831 0.831 0.404
O 6d 0.293 0.461 0.343
K has 10 O at 2.78–3.27 Å; V has 4 or 5 O at 1.60–1.91 Å, not counting any longer bonds.

The relaxation of K3V5O14 on the coarser k-mesh, printed by the script:
step   energy/eV  volume/Å³  force/(eV/Å)  pressure/GPa  cycles
   1  -240.87678     326.56        0.8248        -2.863      12
   2  -240.90915    320.889        0.7932        -2.275      12
   3  -240.95114    315.077        0.3157        -0.799      12
   4  -240.95739    314.409        0.0096        -0.001      14

VASP's OSZICAR for K3V5O14, on the final 5×3×3 k-mesh:
       N       E                     dE             d eps       ncg     rms          rms(c)
DAV:   1    -0.244693018852E+03   -0.24469E+03   -0.74307E+00  4608   0.665E+01    0.130E+01
DAV:   2    -0.243804259913E+03    0.88876E+00   -0.10509E+01  4752   0.725E+01    0.154E+01
DAV:   3    -0.240996211849E+03    0.28080E+01   -0.29577E+00  4400   0.533E+01    0.246E+00
DAV:   4    -0.240960754581E+03    0.35457E-01   -0.68550E-01  4872   0.865E+00    0.983E-01
DAV:   5    -0.240957265947E+03    0.34886E-02   -0.51494E-02  4824   0.289E+00    0.436E-01
DAV:   6    -0.240957709883E+03   -0.44394E-03   -0.78161E-03  5096   0.114E+00    0.267E-01
DAV:   7    -0.240957629759E+03    0.80124E-04   -0.20296E-03  4808   0.950E-01    0.195E-01
DAV:   8    -0.240957424188E+03    0.20557E-03   -0.73151E-04  4808   0.381E-01    0.990E-02
DAV:   9    -0.240957547867E+03   -0.12368E-03   -0.48881E-04  4704   0.349E-01    0.934E-02
DAV:  10    -0.240957436842E+03    0.11103E-03   -0.96777E-05  4232   0.184E-01    0.320E-02
DAV:  11    -0.240957425377E+03    0.11464E-04   -0.67610E-05  3784   0.109E-01    0.129E-02
DAV:  12    -0.240957424775E+03    0.60247E-06   -0.83534E-06  2392   0.526E-02
   1 F= -.24095742E+03 E0= -.24095742E+03  d E =-.966531E-13

VAgO3, as DFT relaxed it:
Cm; a 17.868, b 3.558, c 7.944, α 90.0, β 104.5, γ 90.0
V 2a 0.679 0.000 0.561
V 2a 0.627 0.500 0.224
V 2a 0.820 0.500 0.436
V 2a 0.869 0.000 0.773
Ag 2a 0.746 0.000 0.041
Ag 2a 0.000 0.000 0.502
Ag 2a 0.547 0.000 0.863
Ag 2a 0.950 0.500 0.133
O 2a 0.848 0.500 0.710
O 2a 0.761 0.500 0.234
O 2a 0.591 0.000 0.594
O 2a 0.877 0.000 0.989
O 2a 0.650 0.000 0.283
O 2a 0.621 0.500 0.009
O 2a 0.689 0.500 0.492
O 2a 0.739 0.000 0.758
O 2a 0.808 0.000 0.498
O 2a 0.534 0.500 0.234
O 2a 0.962 0.000 0.764
O 2a 0.908 0.500 0.405
V has 4 O at 1.66–1.88 Å (and the next at 2.10), not counting longer bonds; Ag has 4 to 6 O at 2.22–2.48 Å.

The relaxation of VAgO3 on the coarser k-mesh, printed by the script:
step   energy/eV  volume/Å³  force/(eV/Å)  pressure/GPa  cycles
   1   -245.2705    248.927        0.5866        -3.143      11
   2  -245.32404    244.511        0.0498        -0.084      15
   3  -245.32443    244.431        0.0342         0.108      15
   4  -245.32488    244.462         0.005          0.01      16

VASP's OSZICAR for VAgO3, on the final 7×3×3 k-mesh:
       N       E                     dE             d eps       ncg     rms          rms(c)
DAV:   1    -0.247194328062E+03   -0.24719E+03   -0.66933E+00 14536   0.364E+01    0.115E+01
DAV:   2    -0.251206161492E+03   -0.40118E+01   -0.16042E+01 14504   0.983E+01    0.167E+01
DAV:   3    -0.245559093692E+03    0.56471E+01   -0.36083E+00 14640   0.423E+01    0.469E+00
DAV:   4    -0.245362079678E+03    0.19701E+00   -0.69793E-01 14848   0.108E+01    0.201E+00
DAV:   5    -0.245329896485E+03    0.32183E-01   -0.18188E-01 15152   0.561E+00    0.941E-01
DAV:   6    -0.245323700585E+03    0.61959E-02   -0.52485E-02 14864   0.377E+00    0.470E-01
DAV:   7    -0.245322977157E+03    0.72343E-03   -0.11699E-02 15160   0.140E+00    0.323E-01
DAV:   8    -0.245322498372E+03    0.47879E-03   -0.26236E-03 14680   0.929E-01    0.189E-01
DAV:   9    -0.245322502557E+03   -0.41856E-05   -0.90958E-04 14664   0.473E-01    0.130E-01
DAV:  10    -0.245322329751E+03    0.17281E-03   -0.26044E-04 15272   0.307E-01    0.488E-02
DAV:  11    -0.245322314108E+03    0.15643E-04   -0.12292E-04 12720   0.146E-01    0.170E-02
DAV:  12    -0.245322318292E+03   -0.41838E-05   -0.33585E-05  8832   0.703E-02
   1 F= -.24532232E+03 E0= -.24532232E+03  d E =-.938635E-76

KV3O8, as DFT relaxed it:
P21/m; a 4.959, b 8.273, c 7.529, α 90.0, β 97.0, γ 90.0
K 2e 0.046 0.250 0.931
V 4f 0.442 0.552 0.692
V 2e 0.930 0.750 0.582
O 4f 0.687 0.587 0.507
O 2e 0.868 0.250 0.568
O 4f 0.116 0.597 0.744
O 4f 0.574 0.428 0.839
O 2e 0.590 0.750 0.768
K has 10 O at 2.72–3.23 Å.

The relaxation of KV3O8 on the coarser k-mesh, printed by the script:
step   energy/eV  volume/Å³  force/(eV/Å)  pressure/GPa  cycles
   1  -264.88178    318.639        0.9167        -3.238      12
   2  -264.91229    312.296        0.9361        -2.845      13
   3  -264.98035    303.634        0.0859         0.566      12
   4  -264.98776    307.573        0.0437        -0.035      15
   5  -264.98942    306.565         0.012        -0.071      12

VASP's OSZICAR for KV3O8, on the final 5×3×3 k-mesh:
       N       E                     dE             d eps       ncg     rms          rms(c)
DAV:   1    -0.270305792323E+03   -0.27031E+03   -0.11132E+01  7632   0.621E+01    0.166E+01
DAV:   2    -0.271620206346E+03   -0.13144E+01   -0.17616E+01  7936   0.924E+01    0.250E+01
DAV:   3    -0.265134907146E+03    0.64853E+01   -0.53176E+00  7272   0.740E+01    0.327E+00
DAV:   4    -0.265045772136E+03    0.89135E-01   -0.13460E+00  7904   0.899E+00    0.206E+00
DAV:   5    -0.264994170525E+03    0.51602E-01   -0.81711E-02  7752   0.446E+00    0.745E-01
DAV:   6    -0.264989802264E+03    0.43683E-02   -0.22424E-02  7672   0.221E+00    0.439E-01
DAV:   7    -0.264989669963E+03    0.13230E-03   -0.77406E-03  7944   0.118E+00    0.303E-01
DAV:   8    -0.264989787825E+03   -0.11786E-03   -0.15484E-03  8024   0.452E-01    0.244E-01
DAV:   9    -0.264989447653E+03    0.34017E-03   -0.69299E-04  7624   0.568E-01    0.100E-01
DAV:  10    -0.264989434256E+03    0.13397E-04   -0.30329E-04  7416   0.132E-01    0.162E-02
DAV:  11    -0.264989436139E+03   -0.18826E-05   -0.23770E-05  4352   0.636E-02
   1 F= -.26498944E+03 E0= -.26498944E+03  d E =-.108675E-23

RbV2AgO6, as DFT relaxed it:
C2/c; a 10.596, b 10.253, c 5.779, α 90.0, β 102.9, γ 90.0
Rb 4e 0.000 0.201 0.750
V 8f 0.714 0.584 0.293
Ag 4e 0.000 0.601 0.750
O 8f 0.653 0.489 0.030
O 8f 0.838 0.234 0.262
O 8f 0.874 0.576 0.356
Rb has 8 O at 2.78–2.99 Å; V has 4 O at 1.65–1.80 Å; Ag has 6 O at 2.38–2.42 Å.

The relaxation of RbV2AgO6 on the coarser k-mesh, printed by the script:
step   energy/eV  volume/Å³  force/(eV/Å)  pressure/GPa  cycles
   1  -246.28957     312.67        0.1541        -1.183      14
   2   -246.3103    306.454        0.1623        -0.575      19
   3  -246.31503    304.305        0.1025         0.299      20
   4   -246.3109    305.684        0.1078         0.448      15
   5  -246.32831    308.008        0.0654        -0.423      17
   6  -246.33118    305.722        0.0365         0.126      17
   7  -246.33281    306.044        0.0104        -0.009      20

VASP's OSZICAR for RbV2AgO6, on the final 4×3×3 k-mesh:
       N       E                     dE             d eps       ncg     rms          rms(c)
DAV:   1    -0.246408379758E+03   -0.24641E+03   -0.41390E+00  6016   0.214E+01    0.170E+01
DAV:   2    -0.246457840542E+03   -0.49461E-01   -0.70517E-01  6184   0.175E+01    0.121E+01
DAV:   3    -0.246747035344E+03   -0.28919E+00   -0.10243E+00  6144   0.244E+01    0.922E+00
DAV:   4    -0.246330072881E+03    0.41696E+00   -0.29795E-01  6128   0.131E+01    0.426E+00
DAV:   5    -0.246331777382E+03   -0.17045E-02   -0.65251E-02  6496   0.252E+00    0.122E+00
DAV:   6    -0.246332502989E+03   -0.72561E-03   -0.63421E-03  6416   0.796E-01    0.544E-01
DAV:   7    -0.246332609117E+03   -0.10613E-03   -0.14690E-03  6496   0.328E-01    0.780E-01
DAV:   8    -0.246332655385E+03   -0.46268E-04   -0.72646E-04  6480   0.233E-01    0.531E-01
DAV:   9    -0.246332689130E+03   -0.33745E-04   -0.30593E-04  6480   0.146E-01    0.704E-02
DAV:  10    -0.246332688820E+03    0.31007E-06   -0.10712E-04  5376   0.113E-01    0.350E-02
DAV:  11    -0.246332692897E+03   -0.40772E-05   -0.38721E-05  3696   0.672E-02
   1 F= -.24633269E+03 E0= -.24633269E+03  d E =-.113658E-43

KV2AuO6, as DFT relaxed it:
C2/m; a 17.303, b 3.596, c 11.569, α 90.0, β 122.9, γ 90.0
K 4i 0.899 0.000 0.165
V 4i 0.142 0.500 0.311
V 4i 0.766 0.500 0.262
Au 2d 0.000 0.500 0.500
Au 2b 0.000 0.500 0.000
O 4i 0.246 0.000 0.698
O 4i 0.843 0.500 0.541
O 4i 0.023 0.500 0.189
O 4i 0.119 0.500 0.677
O 4i 0.660 0.500 0.283
O 4i 0.721 0.500 0.099
K has 5 O at 2.60–2.70 Å; V has 4 O at 1.59–1.89 Å (and the next at 1.97), not counting longer bonds; Au has 2 O at 1.96–2.00 Å.

The relaxation of KV2AuO6 on the coarser k-mesh, printed by the script:
step   energy/eV  volume/Å³  force/(eV/Å)  pressure/GPa  cycles
   1  -290.53247    307.355        0.3736        -0.803      22
   2  -290.54259    301.236        0.3262         0.134      13
   3  -290.56111    301.947        0.0737         0.107      13
   4  -290.56252     302.61        0.0454         0.037      12
   5  -290.56259    302.752        0.0279        -0.036      14
   6  -290.56307    302.159          0.01         0.008      14

VASP's OSZICAR for KV2AuO6, on the final 7×3×3 k-mesh:
       N       E                     dE             d eps       ncg     rms          rms(c)
DAV:   1    -0.291954977648E+03   -0.29195E+03   -0.61018E+00 13672   0.383E+01    0.890E+00
DAV:   2    -0.292567358129E+03   -0.61238E+00   -0.64249E+00 13616   0.566E+01    0.143E+01
DAV:   3    -0.290547555071E+03    0.20198E+01   -0.15161E+00 13232   0.386E+01    0.359E+00
DAV:   4    -0.290557771707E+03   -0.10217E-01   -0.29016E-01 14304   0.451E+00    0.290E+00
DAV:   5    -0.290570055339E+03   -0.12284E-01   -0.34064E-02 14288   0.233E+00    0.101E+00
DAV:   6    -0.290561841446E+03    0.82139E-02   -0.11705E-02 13448   0.215E+00    0.304E-01
DAV:   7    -0.290561041482E+03    0.79996E-03   -0.40974E-03 13896   0.105E+00    0.126E-01
DAV:   8    -0.290560999169E+03    0.42314E-04   -0.10268E-03 13496   0.432E-01    0.694E-02
DAV:   9    -0.290561000472E+03   -0.13031E-05   -0.18116E-04 13312   0.168E-01    0.398E-02
DAV:  10    -0.290561001900E+03   -0.14277E-05   -0.25015E-05  8336   0.637E-02
   1 F= -.29056100E+03 E0= -.29056100E+03  d E =-.649157E-76

Au2O3, as DFT relaxed it:
Fdd2; a 10.533, b 12.851, c 3.837, α 90.0, β 90.0, γ 90.0
Au 16b 0.867 0.546 0.246
O 8a 0.000 0.000 0.069
O 16b 0.768 0.918 0.877
Au has 4 O at 1.96–2.07 Å.

The relaxation of Au2O3 on the coarser k-mesh, printed by the script:
step   energy/eV  volume/Å³  force/(eV/Å)  pressure/GPa  cycles
   1  -233.87962     133.32        0.1153        -2.068       9
   2  -233.91022    131.151        0.0306        -0.704      11
   3  -233.91444    129.842        0.0085         0.073      11

VASP's OSZICAR for Au2O3, on the final 7×5×4 k-mesh:
       N       E                     dE             d eps       ncg     rms          rms(c)
DAV:   1    -0.233945418918E+03   -0.23395E+03   -0.29498E+00 17085   0.208E+01    0.791E+00
DAV:   2    -0.233924014373E+03    0.21405E-01   -0.18796E-01 18924   0.770E+00    0.623E+00
DAV:   3    -0.233920749500E+03    0.32649E-02   -0.36592E-02 17572   0.419E+00    0.292E+00
DAV:   4    -0.233914509815E+03    0.62397E-02   -0.88863E-03 18892   0.183E+00    0.453E-01
DAV:   5    -0.233914663468E+03   -0.15365E-03   -0.32425E-03 18324   0.410E-01    0.869E-02
DAV:   6    -0.233914639908E+03    0.23560E-04   -0.12317E-04 15708   0.165E-01    0.546E-02
DAV:   7    -0.233914649796E+03   -0.98883E-05   -0.24215E-05 13420   0.485E-02    0.202E-02
DAV:   8    -0.233914652082E+03   -0.22860E-05   -0.48676E-06  7228   0.412E-02
   1 F= -.23391465E+03 E0= -.23391465E+03  d E =-.115764E-43

AgAu3, as DFT relaxed it:
Pm-3m; a 4.096, b 4.096, c 4.096, α 90.0, β 90.0, γ 90.0
Ag 1b 0.500 0.500 0.500
Au 3d 0.500 0.000 0.000
Ag has 12 neighbours at 2.90 Å; Au has 12 neighbours at 2.90 Å.

The relaxation of AgAu3 on the coarser k-mesh, printed by the script:
step   energy/eV  volume/Å³  force/(eV/Å)  pressure/GPa  cycles
   1  -167.15879     70.745             0        -3.004       9
   2  -167.17318     69.035             0         0.418      10
   3  -167.17316     69.239             0        -0.021      12
   4   -167.2766     69.239             0        -1.048       9
   5  -167.27827     68.722             0         0.089      11

VASP's OSZICAR for AgAu3, on the final 8×8×8 k-mesh:
       N       E                     dE             d eps       ncg     rms          rms(c)
DAV:   1    -0.167386850396E+03   -0.16739E+03   -0.17818E+00  7376   0.155E+01    0.565E+00
DAV:   2    -0.167282608330E+03    0.10424E+00   -0.45861E-01  8544   0.129E+01    0.521E+00
DAV:   3    -0.167281377981E+03    0.12303E-02   -0.44641E-02  6432   0.260E+00    0.326E+00
DAV:   4    -0.167281196001E+03    0.18198E-03   -0.68193E-03  7600   0.850E-01    0.120E-01
DAV:   5    -0.167281121997E+03    0.74005E-04   -0.65999E-04  7680   0.525E-01    0.584E-02
DAV:   6    -0.167281142193E+03   -0.20196E-04   -0.66281E-05  7968   0.996E-02    0.157E-02
DAV:   7    -0.167281150045E+03   -0.78523E-05   -0.68571E-06  5792   0.330E-02    0.333E-03
DAV:   8    -0.167281151143E+03   -0.10986E-05   -0.29599E-07  3840   0.970E-03
   1 F= -.16728115E+03 E0= -.16727827E+03  d E =-.577187E-02
